# Thermoelectric transport: NiH2BrN, polymorph S4

The nominal charges in NiH2BrN are Ni +2, H +1, Br -1 and N -3.

Seebeck coefficient from the bands alone at 300 K, by net doping, for S4 with a gap of 1.67 eV, in μV/K (VASP, r²SCAN+U without spin–orbit coupling; BoltzTraP2; ± is the largest change with a tenth of the k-points left out)
| State | Carriers | 10¹⁸ per cm³ | 10¹⁹ | 10²⁰ | 10¹⁹, with the rate following the density of states |
| --- | --- | --- | --- | --- | --- |
| S4 | holes (too heavy for band transport) | +716 | +517 ± 1 | +318 | +547 |
| S4 | electrons | −643 | −445 ± 1 | −252 | −375 |

Spins
U − J is 2.2 eV on Ni d, as fixed by matching HSE06's moment in this compound. The moments were started parallel, as in the lowest of the calculated orders that fit this cell, and the cell ended with 4.0 μB. That state is kept at every temperature. That parts the two spins' edges by 12 meV for holes and 842 meV for electrons. Once heat disorders the moments both spins would count alike, which can double a band's effective density of states and add up to (k/e) ln 2 to the size of its Seebeck coefficient.

No power factor or zT
Neither is given for holes and electrons, since their scattering wasn't calculated.
